# Excerpts of the DFT runs: Ba5MgZnFeAgBr18

Calculated with VASP (r²SCAN+rVV10).

The nominal charges in Ba5MgZnFeAgBr18 are Ba +2, Mg +2, Zn +2, Fe +2, Ag +2 and Br -1.

VASP, the last line of OSZICAR for every state that had DFT:
polymorph F1, state F3-1, 27 atoms: 1 F= -.46771105E+03 E0= -.46771105E+03  d E =-.424564E-31  mag=     5.0000
    E0 / atoms = -467.71105 / 27 = -17.32263 eV
polymorph F1, state F1-1, 27 atoms: 1 F= -.46771046E+03 E0= -.46771046E+03  d E =-.117158E-16  mag=     5.0000
    E0 / atoms = -467.71046 / 27 = -17.32261 eV
polymorph F1, state F1-3, 54 atoms: 1 F= -.93527835E+03 E0= -.93527835E+03  d E =-.105702E-77  mag=     9.9999
    E0 / atoms = -935.27835 / 54 = -17.31997 eV
polymorph S23, state S23, 54 atoms: 1 F= -.93513278E+03 E0= -.93513278E+03  d E =-.110967E-52  mag=    10.0000
    E0 / atoms = -935.13278 / 54 = -17.31727 eV
polymorph F2, state F2-1, 54 atoms: 1 F= -.93512247E+03 E0= -.93512247E+03  d E =-.272174E-12  mag=    10.0000
    E0 / atoms = -935.12247 / 54 = -17.31708 eV
polymorph F1, state F3-6, 54 atoms: 1 F= -.93508254E+03 E0= -.93508254E+03  d E =-.114139E-46  mag=    10.0000
    E0 / atoms = -935.08254 / 54 = -17.31634 eV
polymorph F1, state F1-6, 54 atoms: 1 F= -.93508233E+03 E0= -.93508233E+03  d E =-.596715E-60  mag=    10.0000
    E0 / atoms = -935.08233 / 54 = -17.31634 eV
polymorph F2, state F2-2, 54 atoms: 1 F= -.93507187E+03 E0= -.93507187E+03  d E =-.125574E-19  mag=    10.0000
    E0 / atoms = -935.07187 / 54 = -17.31615 eV
polymorph S32, state S32, 27 atoms: 1 F= -.46750756E+03 E0= -.46750756E+03  d E =-.518959E-28  mag=     5.0000
    E0 / atoms = -467.50756 / 27 = -17.31509 eV
polymorph F2-5, state F2-5, 54 atoms: 1 F= -.93500662E+03 E0= -.93500662E+03  d E =-.704696E-46  mag=    10.0000
    E0 / atoms = -935.00662 / 54 = -17.31494 eV
polymorph F2-5, state S25, 54 atoms: 1 F= -.93500711E+03 E0= -.93500711E+03  d E =-.102719E-36  mag=    10.0000
    E0 / atoms = -935.00711 / 54 = -17.31495 eV
polymorph S40, state S27, 54 atoms: 1 F= -.93500462E+03 E0= -.93500462E+03  d E =-.437740E-43  mag=    10.0000
    E0 / atoms = -935.00462 / 54 = -17.31490 eV
polymorph S28, state S28, 54 atoms: 1 F= -.93498643E+03 E0= -.93498643E+03  d E =-.180896E-80  mag=    10.0000
    E0 / atoms = -934.98643 / 54 = -17.31456 eV
polymorph S40, state S40, 27 atoms: 1 F= -.46749267E+03 E0= -.46749267E+03  d E =-.262590E-22  mag=     5.0000
    E0 / atoms = -467.49267 / 27 = -17.31454 eV
polymorph F1, state F1-33, 54 atoms: 1 F= -.93497604E+03 E0= -.93497604E+03  d E =-.349082E-53  mag=    10.0000
    E0 / atoms = -934.97604 / 54 = -17.31437 eV
polymorph S43, state S43, 54 atoms: 1 F= -.93493655E+03 E0= -.93493655E+03  d E =-.535845E-37  mag=    10.0000
    E0 / atoms = -934.93655 / 54 = -17.31364 eV
polymorph F2-5, state S68, 54 atoms: 1 F= -.93490378E+03 E0= -.93490378E+03  d E =-.188079E-49  mag=    10.0000
    E0 / atoms = -934.90378 / 54 = -17.31303 eV
polymorph F2, state F2-14, 54 atoms: 1 F= -.93487488E+03 E0= -.93487488E+03  d E =-.223087E-63  mag=    10.0000
    E0 / atoms = -934.87488 / 54 = -17.31250 eV
polymorph F1, state F1-SQS, 54 atoms: 1 F= -.93482026E+03 E0= -.93481704E+03  d E =-.644398E-02  mag=     9.9814
    E0 / atoms = -934.81704 / 54 = -17.31143 eV
polymorph S147, state S147, 27 atoms: 1 F= -.46737879E+03 E0= -.46737879E+03  d E =-.432100E-13  mag=     5.0000
    E0 / atoms = -467.37879 / 27 = -17.31033 eV
polymorph S104, state S104, 27 atoms: 1 F= -.46737248E+03 E0= -.46737248E+03  d E =-.125421E-44  mag=     5.0000
    E0 / atoms = -467.37248 / 27 = -17.31009 eV
polymorph S193, state S193, 27 atoms: 1 F= -.46734519E+03 E0= -.46734519E+03  d E =-.163048E-60  mag=     5.0000
    E0 / atoms = -467.34519 / 27 = -17.30908 eV
polymorph F2, state F2-67, 54 atoms: 1 F= -.93468243E+03 E0= -.93468243E+03  d E =-.740788E-62  mag=    10.0000
    E0 / atoms = -934.68243 / 54 = -17.30893 eV
polymorph S361, state S361, 27 atoms: 1 F= -.46730280E+03 E0= -.46730280E+03  d E =-.988760E-16  mag=     5.0000
    E0 / atoms = -467.30280 / 27 = -17.30751 eV
polymorph S361, state S348, 27 atoms: 1 F= -.46729713E+03 E0= -.46729713E+03  d E =-.978057E-12  mag=     5.0000
    E0 / atoms = -467.29713 / 27 = -17.30730 eV
polymorph S388, state S388, 54 atoms: 1 F= -.93445305E+03 E0= -.93445305E+03  d E =-.218478E-42  mag=    10.0000
    E0 / atoms = -934.45305 / 54 = -17.30469 eV
polymorph S583, state S583, 27 atoms: 1 F= -.46719794E+03 E0= -.46719794E+03  d E =-.243471E-13  mag=     5.0000
    E0 / atoms = -467.19794 / 27 = -17.30363 eV
polymorph S337, state S337, 27 atoms: 1 F= -.46717668E+03 E0= -.46717668E+03  d E =-.327765E-33  mag=     5.0000
    E0 / atoms = -467.17668 / 27 = -17.30284 eV
polymorph F4-1, state F4-1, 54 atoms: 1 F= -.93365020E+03 E0= -.93365020E+03  d E =-.227293E-54  mag=    10.0000
    E0 / atoms = -933.65020 / 54 = -17.28982 eV
The same for the competing phases that are in no reaction up to 1200 K:
BaBr2 (P-62m), 9 atoms: 1 F= -.18346637E+03 E0= -.18346637E+03  d E =-.127168E-27
    E0 / atoms = -183.46637 / 9 = -20.38515 eV
Br2Mg (a lone molecule), 3 atoms: 1 F= -.32850271E+02 E0= -.32850271E+02  d E =-.307844E-19
    E0 / atoms = -32.85027 / 3 = -10.95009 eV
AgBr (a lone molecule), 2 atoms: 1 F= -.30247186E+02 E0= -.30247186E+02  d E =-.767632E-11
    E0 / atoms = -30.24719 / 2 = -15.12359 eV
Br2 (a lone molecule), 2 atoms: 1 F= -.25526571E+02 E0= -.25526571E+02  d E =-.517526E-19
    E0 / atoms = -25.52657 / 2 = -12.76329 eV
Br2Fe (a lone molecule), 3 atoms: 1 F= -.41391706E+02 E0= -.41391706E+02  d E =-.131727E-11  mag=     4.0000
    E0 / atoms = -41.39171 / 3 = -13.79724 eV

VASP's OSZICAR for state F1-1:
       N       E                     dE             d eps       ncg     rms          rms(c)
DAV:   1     0.276575643638E+04    0.27658E+04   -0.93063E+04 12735   0.148E+03
DAV:   2     0.105595163292E+03   -0.26602E+04   -0.25027E+04 15210   0.534E+02
DAV:   3    -0.469886842182E+03   -0.57548E+03   -0.54523E+03 18285   0.233E+02
DAV:   4    -0.530815480135E+03   -0.60929E+02   -0.59058E+02 19965   0.100E+02
DAV:   5    -0.534110780464E+03   -0.32953E+01   -0.32178E+01 19215   0.256E+01
DAV:   6    -0.534383781150E+03   -0.27300E+00   -0.26943E+00 19575   0.607E+00    0.243E+01
DAV:   7    -0.469458577870E+03    0.64925E+02   -0.50828E+01 18225   0.724E+01    0.114E+01
DAV:   8    -0.468257447759E+03    0.12011E+01   -0.63700E+00 19950   0.307E+01    0.913E+00
DAV:   9    -0.467984825919E+03    0.27262E+00   -0.12616E+00 19380   0.107E+01    0.767E+00
DAV:  10    -0.467581378249E+03    0.40345E+00   -0.13119E+00 17490   0.656E+00    0.413E+00
DAV:  11    -0.467695227726E+03   -0.11385E+00   -0.68900E-01 18705   0.461E+00    0.214E+00
DAV:  12    -0.467701495287E+03   -0.62676E-02   -0.57498E-02 17685   0.207E+00    0.141E+00
DAV:  13    -0.467707729928E+03   -0.62346E-02   -0.21750E-02 18300   0.911E-01    0.630E-01
DAV:  14    -0.467710348301E+03   -0.26184E-02   -0.11627E-02 18195   0.755E-01    0.188E-01
DAV:  15    -0.467710428584E+03   -0.80283E-04   -0.21293E-03 18810   0.382E-01    0.978E-02
DAV:  16    -0.467710423490E+03    0.50941E-05   -0.49842E-04 19200   0.222E-01    0.605E-02
DAV:  17    -0.467710442347E+03   -0.18857E-04   -0.11601E-04 16950   0.772E-02    0.383E-02
DAV:  18    -0.467710458745E+03   -0.16398E-04   -0.26048E-05 11760   0.596E-02    0.116E-02
DAV:  19    -0.467710456936E+03    0.18089E-05   -0.19811E-05 12510   0.285E-02
   1 F= -.46771046E+03 E0= -.46771046E+03  d E =-.145984E-12  mag=     5.0000

VASP's OUTCAR for state F1-1, positions and forces, with the atoms in the order Mg Fe Zn Br Br Br Br Br Br Br Br Br Br Br Br Br Br Br Br Br Br Ag Ba Ba Ba Ba Ba:
 POSITION                                       TOTAL-FORCE (eV/Angst)
 -----------------------------------------------------------------------------------
      4.60963      8.22702      3.14422        -0.000889     -0.004637     -0.002183
      0.77021      6.09897      8.71153        -0.006617     -0.012314     -0.000403
      6.99390      3.22317      1.89414        -0.006356      0.007043      0.008817
     -1.04508      5.65129      7.12759         0.002832     -0.001486      0.001937
      4.88172      3.80220      7.35777        -0.007219      0.003796     -0.009529
     -0.11550      4.33263      1.28896        -0.005268     -0.002989      0.003981
      7.83336      0.95285      2.32510        -0.000525     -0.002481     -0.003622
      1.12375     -0.21723      4.74693         0.008505     -0.003425     -0.000555
      5.94650      7.74365      5.31613        -0.009241     -0.009961     -0.002573
      2.89807      6.32821      3.26331         0.002000      0.004951      0.016962
      1.23904      3.36426      5.06097         0.002416      0.005148      0.004384
      1.50442      3.92528      8.99728        -0.005166      0.000934      0.001696
      0.21697     -0.11824      8.40574         0.004506      0.005185      0.012623
      3.73825      9.35815      0.86322        -0.002210     -0.002514     -0.007899
      0.46610      8.29456      1.05773        -0.000691      0.005450     -0.008835
      6.32646      6.89886      1.77282        -0.000574      0.003252      0.000753
      4.73184      3.41135      1.11061        -0.001929     -0.005183     -0.017003
      6.57442      4.02118      4.19927         0.004358      0.001001      0.006980
      4.61082      0.81398      4.33880         0.000766      0.001600     -0.003578
      5.73557      0.29171      8.20045         0.008276     -0.006521      0.000825
      2.24157      7.04569      6.94092        -0.009576      0.015246      0.010366
      3.77961      4.99577      5.33876         0.011478     -0.017170     -0.014412
      5.37964      6.80804      8.64124         0.003835      0.005604      0.002237
     -0.33438      6.32273      3.93057         0.001640      0.003826     -0.003299
      7.62105      1.38208      5.84239        -0.003942      0.003997      0.001053
      2.87899      1.19496      7.19467         0.010468      0.003112     -0.002788
      2.04312      1.78550      2.22779        -0.000877     -0.001464      0.004065
 -----------------------------------------------------------------------------------
    total drift:                                0.002071     -0.007121     -0.002223
